# Phonons of F2-2 in DFT: Si4SnPbO12

Calculated with VASP (r²SCAN+rVV10) and phonopy.

## The displacements

| Run | Atom | Displacement (Å) | Energy above the undisplaced cell (meV) | Restoring force over displacement (eV/Å²) | Electronic steps |
| --- | --- | --- | --- | --- | --- |
| 1 | O 1 | −0.0200 0.0000 −0.0000 | 3.56 | 15.485 | 11 |
| 2 | O 1 | 0.0034 0.0172 −0.0096 | 6.83 | 31.100 | 11 |
| 3 | O 1 | 0.0034 −0.0172 −0.0096 | 5.54 | 27.688 | 11 |
| 4 | O 5 | −0.0200 0.0000 −0.0000 | 3.69 | 16.381 | 11 |
| 5 | O 5 | 0.0034 0.0172 −0.0096 | 6.08 | 27.947 | 11 |
| 6 | O 5 | 0.0034 −0.0172 −0.0096 | 7.24 | 34.466 | 11 |
| 7 | O 9 | −0.0200 0.0000 −0.0000 | 6.40 | 29.514 | 11 |
| 8 | O 9 | 0.0034 0.0172 −0.0096 | 3.01 | 13.532 | 11 |
| 9 | O 9 | 0.0034 −0.0172 −0.0096 | 2.43 | 8.122 | 11 |
| 10 | O 13 | −0.0200 0.0000 −0.0000 | 6.34 | 29.657 | 11 |
| 11 | O 13 | 0.0034 0.0172 −0.0096 | 2.08 | 7.640 | 11 |
| 12 | O 13 | 0.0034 −0.0172 −0.0096 | 3.37 | 13.593 | 22 |
| 13 | O 25 | −0.0200 0.0000 −0.0000 | 4.09 | 17.719 | 11 |
| 14 | O 25 | 0.0034 0.0172 −0.0096 | 9.21 | 43.916 | 11 |
| 15 | O 25 | 0.0034 −0.0172 −0.0096 | 1.42 | 5.865 | 11 |
| 16 | O 29 | −0.0200 0.0000 −0.0000 | 3.64 | 15.678 | 11 |
| 17 | O 29 | 0.0034 0.0172 −0.0096 | 1.52 | 5.831 | 11 |
| 18 | O 29 | 0.0034 −0.0172 −0.0096 | 9.57 | 46.021 | 10 |
| 19 | Si 49 | −0.0200 0.0000 −0.0000 | 7.96 | 37.042 | 11 |
| 20 | Si 49 | 0.0034 0.0172 −0.0096 | 10.02 | 47.968 | 11 |
| 21 | Si 49 | 0.0034 −0.0172 −0.0096 | 10.75 | 51.380 | 11 |
| 22 | Si 53 | −0.0200 0.0000 −0.0000 | 8.23 | 38.441 | 10 |
| 23 | Si 53 | 0.0034 0.0172 −0.0096 | 10.37 | 50.341 | 40 |
| 24 | Si 53 | 0.0034 −0.0172 −0.0096 | 10.21 | 47.225 | 11 |
| 25 | Sn 65 | 0.0034 0.0172 −0.0096 | 5.54 | 25.728 | 11 |
| 26 | Sn 65 | −0.0200 0.0000 −0.0000 | 6.47 | 29.938 | 11 |
| 27 | Pb 69 | 0.0034 0.0172 −0.0096 | 5.03 | 21.457 | 11 |
| 28 | Pb 69 | −0.0200 0.0000 −0.0000 | 6.53 | 30.241 | 11 |
| 29 | O 1 | 0.0200 −0.0000 0.0000 | 3.43 | 14.636 | 11 |
| 30 | O 1 | −0.0034 −0.0172 0.0096 | 6.32 | 29.929 | 11 |
| 31 | O 1 | −0.0034 0.0172 0.0096 | 6.93 | 29.959 | 11 |
| 32 | O 5 | 0.0200 −0.0000 0.0000 | 3.65 | 15.555 | 13 |
| 33 | O 5 | −0.0034 −0.0172 0.0096 | 6.47 | 30.106 | 13 |
| 34 | O 5 | −0.0034 0.0172 0.0096 | 7.26 | 33.309 | 11 |
| 35 | O 9 | 0.0200 −0.0000 0.0000 | 5.92 | 27.371 | 11 |
| 36 | O 9 | −0.0034 −0.0172 0.0096 | 3.31 | 13.204 | 11 |
| 37 | O 9 | −0.0034 0.0172 0.0096 | 1.79 | 8.131 | 11 |
| 38 | O 13 | 0.0200 −0.0000 0.0000 | 6.07 | 27.531 | 11 |
| 39 | O 13 | −0.0034 −0.0172 0.0096 | 1.94 | 7.652 | 11 |
| 40 | O 13 | −0.0034 0.0172 0.0096 | 2.94 | 13.175 | 11 |
| 41 | O 25 | 0.0200 −0.0000 0.0000 | 3.86 | 17.282 | 11 |
| 42 | O 25 | −0.0034 −0.0172 0.0096 | 9.14 | 43.168 | 11 |
| 43 | O 25 | −0.0034 0.0172 0.0096 | 1.87 | 5.739 | 11 |
| 44 | O 29 | 0.0200 −0.0000 0.0000 | 3.54 | 15.428 | 11 |
| 45 | O 29 | −0.0034 −0.0172 0.0096 | 1.76 | 5.751 | 13 |
| 46 | O 29 | −0.0034 0.0172 0.0096 | 9.68 | 45.480 | 11 |
| 47 | Si 49 | 0.0200 −0.0000 0.0000 | 8.27 | 39.324 | 10 |
| 48 | Si 49 | −0.0034 −0.0172 0.0096 | 10.00 | 47.407 | 11 |
| 49 | Si 49 | −0.0034 0.0172 0.0096 | 10.67 | 50.966 | 11 |
| 50 | Si 53 | 0.0200 −0.0000 0.0000 | 8.51 | 40.499 | 10 |
| 51 | Si 53 | −0.0034 −0.0172 0.0096 | 10.59 | 49.751 | 40 |
| 52 | Si 53 | −0.0034 0.0172 0.0096 | 9.43 | 46.215 | 11 |
| 53 | Sn 65 | −0.0034 −0.0172 0.0096 | 5.65 | 25.374 | 11 |
| 54 | Pb 69 | −0.0034 −0.0172 0.0096 | 4.58 | 21.719 | 12 |
| 55 | Sn 65 | 0.0200 −0.0000 0.0000 | 6.47 | 29.939 | 11 |
| 56 | Pb 69 | 0.0200 −0.0000 0.0000 | 6.53 | 30.228 | 11 |

## The run that the report quotes

```
DAV:   5    -0.912505555131E+03   -0.23771E-03   -0.91680E-03  1216   0.699E-01    0.506E-01
DAV:   6    -0.912505119575E+03    0.43556E-03   -0.50426E-03  1200   0.607E-01    0.109E-01
DAV:   7    -0.912505183888E+03   -0.64313E-04   -0.83432E-04  1208   0.233E-01    0.608E-02
DAV:   8    -0.912505189651E+03   -0.57635E-05   -0.18168E-04  1152   0.939E-02    0.378E-02
DAV:   9    -0.912505182475E+03    0.71759E-05   -0.60267E-05   968   0.632E-02    0.172E-02
DAV:  10    -0.912505179039E+03    0.34360E-05   -0.19765E-05   672   0.303E-02    0.246E-03
DAV:  11    -0.912505179006E+03    0.33149E-07   -0.65401E-06   544   0.212E-02
   1 F= -.91250518E+03 E0= -.91250518E+03  d E =-.108952E-28
```

```
  FREE ENERGIE OF THE ION-ELECTRON SYSTEM (eV)
  ---------------------------------------------------
  free  energy   TOTEN  =      -912.50517901 eV

  energy  without entropy=     -912.50517901  energy(sigma->0) =     -912.50517901
 POSITION                                       TOTAL-FORCE (eV/Angst)
 -----------------------------------------------------------------------------------
     -1.42467      2.17653     -5.36819         0.001637     -0.017939     -0.018414
     -1.42467     -6.79504     -5.36819         0.002250     -0.018173     -0.017264
     -6.32062     -2.30926     -5.37416        -0.000707     -0.018217     -0.020555
     -6.32062      6.66231     -5.37416         0.000951     -0.053750     -0.034170
     -0.69290     -2.24371     -7.87588         0.001831     -0.004395     -0.007128
     -2.47879     -2.24371     -2.84224        -0.001937     -0.002970     -0.009614
     -7.37474      2.24207     -2.84821        -0.001861      0.004879     -0.011881
     -5.58885      2.24207     -7.88185        -0.133917      0.458699     -0.044750
     -2.68002     -0.65809     -9.53743         0.042541      0.013383      0.010098
     -4.46591     -0.65809     -4.50379         0.001784      0.014072      0.008842
      0.43005      3.82769     -4.49783         0.006884      0.013737      0.007607
      0.43005     -5.14388     -4.49783         0.017588      0.005144      0.023809
     -3.57893      0.58661     -7.12642        -0.038267      0.075847      0.060157
     -5.36482      0.58661     -2.09278         0.005327      0.003992      0.009302
      1.31702     -3.89918     -7.12046         0.002453      0.001867      0.015813
      1.31702      5.07239     -7.12046         0.004954     -0.003674      0.008922
     -0.85532      0.58661     -7.98642         0.003967      0.007955     -0.008046
     -2.64120      0.58661     -2.95279        -0.004474      0.005120     -0.018795
     -7.53716      5.07239     -2.95875        -0.003983     -0.004089     -0.012599
     -7.53716     -3.89918     -2.95875        -0.005200     -0.012157     -0.010894
     -1.75423     -0.65809     -5.57541        -0.001677      0.011622     -0.010880
     -3.54011     -0.65809     -0.54178        -0.006233      0.013847     -0.012542
     -6.65018     -5.14388     -5.58138        -0.009177      0.014531     -0.001432
     -6.65018      3.82769     -5.58138         0.000133     -0.003492     -0.027952
      0.78955     -0.14469     -6.08260         0.008096     -0.003067     -0.012125
     -0.99634     -0.14469     -1.04896        -0.002909     -0.003020     -0.021417
     -4.10640     -4.63047     -6.08856         0.002789     -0.009169     -0.007483
     -4.10640      4.34110     -6.08856         0.002062     -0.015282     -0.015959
      1.63841      0.06696     -8.61660        -0.005455      0.011496     -0.000258
     -0.14748      0.06696     -3.58297         0.002528      0.000227     -0.014438
     -5.04343      4.55275     -3.58893         0.004105     -0.007693     -0.019541
     -5.04343     -4.41882     -3.58893        -0.002916     -0.001362     -0.005847
     -6.07266      0.06696     -6.49624        -0.034646      0.037640      0.057854
     -7.85854      0.06696     -1.46260         0.011894      0.007252     -0.022130
     -1.17671     -4.41882     -6.49028        -0.000385     -0.001480      0.014926
     -1.17671      4.55275     -6.49028        -0.002355      0.000000      0.008969
     -5.22380     -0.14469     -9.03025         0.009183      0.225280      0.336015
     -7.00968     -0.14469     -3.99661        -0.003419     -0.008213      0.005463
     -2.11373      4.34110     -3.99064        -0.005751     -0.007500      0.010330
     -2.11373     -4.63047     -3.99064        -0.002808     -0.007235      0.011678
     -3.74135     -2.24371     -7.23697         0.010302     -0.012391      0.014301
     -5.52723     -2.24371     -2.20333         0.000032     -0.007496      0.007027
     -0.63128      2.24207     -2.19736         0.002177      0.004519      0.008270
      1.15460      2.24207     -7.23100         0.025292      0.012589      0.008433
     -4.79546     -6.79504     -4.71102        -0.002147     -0.010161      0.021414
     -4.79546      2.17653     -4.71102        -0.009605     -0.018306      0.005492
      0.10049      6.66231     -4.70505        -0.004977     -0.026772      0.017261
      0.10049     -2.30926     -4.70505         0.002906     -0.026900      0.019648
     -5.15556      0.73681     -7.65169         0.245268     -0.888924     -0.443902
     -6.93803      0.71962     -2.62770        -0.010762     -0.009613      0.016681
     -0.25619     -3.76616     -7.65537        -0.001901      0.007161     -0.003609
     -2.04208     -3.76616     -2.62173        -0.002733      0.005238     -0.000466
     -6.00492     -0.75546     -5.11336         0.002106      0.010262      0.019673
     -6.00492      8.21611     -5.11336        -0.069597      0.077396      0.111585
     -1.10897     -5.24125     -5.10739        -0.011746      0.011104      0.001312
     -1.10897      3.73032     -5.10739         0.001280      0.013939      0.011804
      0.71790      0.71962     -7.45151        -0.010163     -0.025757     -0.010040
     -1.06799      0.71962     -2.41787         0.004725     -0.007040      0.011997
     -4.17806     -3.76616     -7.45748         0.001236      0.020972      0.002313
     -5.96394     -3.76616     -2.42384         0.009641      0.020052      0.003110
     -0.21522      8.21611     -4.96585         0.019183      0.013847     -0.008258
     -0.21522     -0.75546     -4.96585        -0.004920      0.017862     -0.007289
     -5.11117      3.73032     -4.97182         0.001099      0.030530      0.015019
     -5.11117     -5.24125     -4.97182         0.012231      0.009594     -0.021290
     -2.21712     -1.02174     -7.55642        -0.031262      0.004046     -0.017965
     -4.00301     -1.02174     -2.52278         0.000228      0.010297      0.005215
      0.89294      3.46405     -2.51682         0.002462      0.001249     -0.003768
      2.67883      3.46405     -7.55046        -0.061753      0.078800      0.009213
     -3.11007     -7.91692     -5.03960        -0.011936     -0.028145      0.001435
     -3.11007      1.05465     -5.03960         0.024348     -0.029126      0.000491
      1.78589      5.54044     -5.03364         0.003942      0.019261      0.011949
      1.78589     -3.43113     -5.03364         0.000164     -0.001799     -0.010732
 -----------------------------------------------------------------------------------
    total drift:                                0.001021      0.011440     -0.000004
```

## Frequencies at the wave vectors that the supercell holds, in THz

(0.000, 0.500, 0.500): 1.73 2.12 3.01 3.23 3.44 3.64 4.08 4.21 4.37 4.87 5.54 6.00 6.57 6.59 6.97 7.54 8.59 8.79 9.07 9.63 9.99 10.71 10.83 11.21 11.30 11.82 11.92 11.97 12.78 12.95 13.93 14.40 15.11 16.11 16.18 16.45 16.78 17.93 19.68 20.71 23.72 23.98 24.15 24.41 25.36 28.69 28.82 29.82 30.21 31.68 31.86 33.09 33.42 33.86

(0.500, −0.250, 0.250): 2.19 2.29 2.91 3.31 3.83 3.84 4.03 4.50 5.03 5.36 6.62 6.69 7.00 7.32 7.83 7.98 8.60 8.65 9.10 9.14 9.26 9.41 10.88 10.93 11.51 11.62 12.51 12.65 13.08 13.31 14.68 14.85 15.43 15.44 16.45 16.82 17.25 17.47 20.84 20.92 21.55 21.60 24.19 24.60 26.23 26.45 29.06 29.96 30.40 31.33 33.19 33.20 34.13 34.14

Further known sources of error: the electrons' incomplete convergence; the form of the fit or interpolation; the phonons' missing dipole–dipole term.
